# Band alignment by G₀W₀ for F1-4: Cs5NaSb2O8

Its self-consistent runs, the preliminary ones and those for corrections included. Energies and band edges depend on the cutoff and k-points, and different programs and functionals share no zero. A gap that is reported also takes in k-points off these meshes
| Program | Functional | Cutoff (eV) | Cell | Å³/atom | k-points | Energy (eV) | Band edges on its mesh (eV) | Pressure (GPa) | Largest force (eV/Å) |
| --- | --- | --- | --- | --- | --- | --- | --- | --- | --- |
| Our DFT code | r2scan+rvv10 | 500 | Cs10Na2Sb4O16 | 22.338 | 10 | −94908.61254 | 4.6111 8.1539 | −0.258 | 0.1232 |
| Our DFT code | r2scan+rvv10 | 500 | Cs10Na2Sb4O16 | 22.338 | 28 | −94908.61268 | 4.6111 8.1539 | −0.258 | 0.1232 |
| Our DFT code | r2scan+rvv10 | 500 | Cs10Na2Sb4O16 | 22.338 | 10 | −94908.61254 | 4.6111 8.1539 |  |  |
| Our DFT code | r2scan+rvv10 | 500 | O32Cs20Sb8Na4 | 50.735 | 4 | −189811.45701 | −0.7265 2.4754 | −0.123 | 0.4098 |
| Our DFT code | r2scan+rvv10 | 500 | O32Cs20Sb8Na4 | 50.735 | 4 | −189811.46281 | −0.7266 2.4752 | −0.124 | 0.4100 |
| Our DFT code | r2scan+rvv10 | 500 | Cs10Na2Sb4O16 | 22.338 | 14 | −94908.61259 | 4.6111 8.1539 | −0.258 | 0.1232 |
| Our DFT code | r2scan+rvv10 | 500 | O32Cs20Sb8Na4 | 50.574 | 4 | −189811.48249 | −0.7237 2.5101 | −0.091 | 0.4025 |
| Our DFT code | r2scan+rvv10 | 500 | O32Cs20Sb8Na4 | 50.574 | 4 | −189811.48771 | −0.7240 2.5099 | −0.091 | 0.4028 |
| Our DFT code | r2scan+rvv10 | 500 | Cs10Na2Sb4O16 | 22.338 | 14 | −94908.61257 | 4.6111 8.1539 | −0.258 | 0.1232 |
| Our DFT code | r2scan+rvv10 | 500 | O32Cs20Sb8Na4 | 50.887 | 4 | −189811.36331 | −0.7273 2.4578 | −0.140 | 0.4634 |
| Our DFT code | r2scan+rvv10 | 500 | O32Cs20Sb8Na4 | 50.887 | 4 | −189811.36921 | −0.7275 2.4576 | −0.141 | 0.4637 |
| Our DFT code | r2scan+rvv10 | 500 | Cs20O32Na4Sb8 | 57.405 | 4 | −189809.75269 | −0.8055 2.5131 | −0.033 | 0.6030 |
| Our DFT code | r2scan+rvv10 | 500 | Cs10Na2Sb4O16 | 22.338 | 12 | −94908.61263 | 4.6111 8.1539 | −0.258 | 0.1232 |
| Our DFT code | r2scan+rvv10 | 500 | O48Cs30Sb12Na6 | 41.162 | 4 | −284720.21235 | 0.3249 3.5025 | −0.056 | 0.4471 |
| Our DFT code | r2scan+rvv10 | 500 | O48Cs30Sb12Na6 | 41.162 | 4 | −284720.21849 | 0.3247 3.5023 | −0.057 | 0.4475 |
| Our DFT code | r2scan+rvv10 | 500 | Cs10Na2Sb4O16 | 22.338 | 7 | −94908.61238 | 4.6111 8.1539 | −0.258 | 0.1232 |
| VASP | r2scan+rvv10 | 600 | Cs10Na2Sb4O16 | 22.338 | 10 | −519.29053 |  | −0.029 | 0.0348 |
